# Inelastic neutron scattering: AgB3PbF12, polymorph S13

The nominal charges in AgB3PbF12 are Ag +1, B +3, Pb +2 and F -1.

Inelastic neutron scattering of polymorph S13: peaks of a powder's coherent one-phonon spectrum at 20 K, from the learned potential's phonons, averaged over Q from 2 to 10 1/Å
A peak is a bin, 1.31 meV wide, that stands over three combined standard errors above the dip between it and any higher one. The search starts after the first bin that lies wholly above 0.1 THz, and at most the ten highest are listed.
| Energy (meV) | THz | S (fm² per meV and atom) | Standard error of S over ten batches of directions |
| --- | --- | --- | --- |
| 3.3 | 0.79 | 0.3600 | ±0.0061 |
| 45.1 | 10.89 | 0.0623 | ±0.0010 |
| 64.6 | 15.63 | 0.0893 | ±0.0009 |
| 97.3 | 23.52 | 0.0447 | ±0.0004 |
| 122.1 | 29.52 | 0.0205 | ±0.0004 |
| 128.6 | 31.10 | 0.0142 | ±0.0002 |
| 131.2 | 31.73 | 0.0073 | ±0.0002 |
| 143.0 | 34.57 | 0.0115 | ±0.0003 |
| 150.8 | 36.47 | 0.0043 | ±0.0002 |

Limits and warnings
The bars cover the sampling alone. Incoherent scattering, absorption, scattering by several phonons and the modes' widths are left out, as is which Q and E an instrument can reach.
With the force constants interpolated between the supercell's own wave vectors, S13 has imaginary modes down to 0.27i THz, which are left out of any sum that meets them. At q = (−1/13, −1/13, −1/13) in the conventional cell's reciprocal axes, interpolation gives 0.27i THz, and a supercell that holds that wave vector gives 0.25 THz. So that mode is an artefact of the interpolation.
In S13 57% of the rms force at 300 K isn't harmonic, so its values at that temperature and above are rough.
For Ag in S13 50% of the rms force isn't harmonic at 100 K, so that element's motion is rough from there.
No separate long-range electric term is added to the phonons, so the splitting of longitudinal from transverse optical modes is missing at Γ and rough near it.
Neutrons are strongly absorbed by natural B, and that absorption is left out.

Wall time and hardware
The phonons, the pair distributions and the neutron spectra together, in the learned potential, for S13 (34 atoms in the cell): 60 s on one H100 and 20 CPU cores, both shared with up to five other calculations.
